# The insertion of one atom for S6: PtPb3Cl10

Its self-consistent runs, the preliminary ones and those for corrections included. Energies and band edges depend on the cutoff and k-points, and different programs and functionals share no zero
| Program | Functional | Cutoff (eV) | Cell | Å³/atom | k-points | Energy (eV) | Pressure (GPa) | Largest force (eV/Å) |
| --- | --- | --- | --- | --- | --- | --- | --- | --- |
| VASP | r2scan+rvv10 | 600 | Pb6Pt2Cl20H1 | 25.779 | 3 | −585.64697 | 0.367 | 1.3042 |
| VASP | r2scan+rvv10 (spin) | 600 | Pb6Pt2Cl20H1 | 25.779 | 3 | −585.89197 | 0.400 | 1.2991 |
| VASP | r2scan+rvv10 (spin) | 600 | Pb6Pt2Cl20H1 | 25.779 | 3 | −585.89197 | 0.399 | 1.2995 |
| VASP | r2scan+rvv10 (spin) | 600 | Pb6Pt2Cl20H1 | 25.862 | 3 | −586.00009 | 0.020 | 0.0333 |
| VASP | r2scan+rvv10 | 600 | Pb6Pt2Cl20H1 | 25.665 | 3 | −585.39830 | 0.587 | 1.1071 |
| VASP | r2scan+rvv10 (spin) | 600 | Pb6Pt2Cl20H1 | 25.665 | 3 | −585.52223 | 0.598 | 1.1448 |
| VASP | r2scan+rvv10 (spin) | 600 | Pb6Pt2Cl20H1 | 25.665 | 3 | −585.52224 | 0.600 | 1.1451 |
| VASP | r2scan+rvv10 (spin) | 600 | Pb6Pt2Cl20H1 | 25.645 | 3 | −585.87495 | 0.018 | 0.0212 |
| VASP | r2scan+rvv10 (spin) | 600 | Pb6Pt2Cl20H1 | 25.860 | 3 | −586.00022 | 0.003 | 0.0027 |
| VASP | r2scan+rvv10 (spin) | 600 | Pb6Pt2Cl20H1 | 25.867 | 3 | −586.00023 | 0.031 | 0.0075 |
| VASP | r2scan+rvv10 (spin) | 600 | Pb6Pt2Cl20H1 | 25.852 | 3 | −586.00022 | 0.016 | 0.0048 |
| VASP | r2scan+rvv10 (spin) | 600 | Pb6Pt2Cl20H1 | 25.852 | 10 | −585.98714 | 0.084 | 0.0137 |
| VASP | r2scan+rvv10 | 600 | Pb6Pt2Cl20 | 26.586 | 3 | −582.70589 | 0.024 | 0.0037 |
| VASP | r2scan+rvv10 | 600 | Pb6Pt2Cl20 | 26.586 | 7 | −582.69168 | 0.093 | 0.0152 |
